# Powder patterns and thermal motion: CaSm5Po4P3, polymorph S31

DFT here is VASP in r²SCAN+rVV10.

The nominal charges in CaSm5Po4P3 are Ca +2, Sm +3, Po -2 and P -3.

Conventional cell of polymorph S31 at 300 K, from DFT's static cell and PET-MAD's expansion by zero-point and thermal motion together
| Space group | a (Å) | b | c | α (°) | β | γ |
| --- | --- | --- | --- | --- | --- | --- |
| P1 | 8.502 | 8.507 | 26.481 | 90.2 | 99.2 | 119.3 |

Its highest X-ray peaks from 2θ = 3.1° to 70°, simulated for a wavelength of 1.5406 Å and lines 0.12° wide, each given by the reflection that adds the most at its top
| h k l | d (Å) | 2θ (°) | Peak's height (highest = 100) |
| --- | --- | --- | --- |
| 0 0 1 | 26.018 | 3.39 | 100 |
| 0 0 3 | 8.673 | 10.19 | 34 |
| 2 0 1 | 3.517 | 25.31 | 35 |
| 2 0 4 | 2.951 | 30.26 | 52 |
| 2 2 −2 | 2.147 | 42.05 | 36 |
| 2 −4 0 | 2.127 | 42.47 | 65 |

Mean square displacements in S31 at 300 K, in PET-MAD (Å²)
| P | Ca | Sm | Po |
| --- | --- | --- | --- |
| 0.0106 | 0.0114 | 0.0126 | 0.0127 |

Limits and warnings
Texture, absorption, anomalous scattering and diffuse scattering are left out.
The peaks' angles have no error bar, since PET-MAD's relaxed structure is too far from DFT's for their lines to be compared.
For these phonons DFT's structure of S31 was relaxed afresh in PET-MAD, which changed it by −8.2% in volume and up to 0.53 Å in an atom's place. Only the thermal motion and expansion come from the result, which can differ from the search's structure too.
In S31 43% of the rms force at 600 K isn't harmonic, so its values at that temperature and above are rough.
No separate long-range electric term is added to the phonons, so the splitting of longitudinal from transverse optical modes is missing at Γ and rough near it.
No neutron scattering length is tabulated for Po in pymatgen, so there is no neutron pattern.

Potential
The potential here is PET-MAD (pet-mad-s v1.6.0), an open one that learned r²SCAN and covers these elements. It has no spin–orbit coupling, and no bar covers that. Po is given a mass of 208.98, and the heat and damage of radioactive decay are left out.
